# Ordering by a cluster expansion and Monte Carlo: KH2Pb2AuO4

DFT here is VASP in r²SCAN+rVV10.

## The cells

The lattice of KH2Pb2AuO4 (F3), in its primitive cell (Å, degrees and fractional coordinates), with the shared sites' fillings K 0.5, Au 0.5
P1; a 4.781, b 9.065, c 15.607, α 87.4, β 88.4, γ 89.9
H 0.060 0.176 0.788
H 0.188 0.493 0.494
H 0.499 0.819 0.213
H 0.690 0.519 0.510
Pb 0.065 0.284 0.386
Pb 0.074 0.868 0.463
Pb 0.541 0.735 0.616
Pb 0.570 0.143 0.536
K/Au 0.024 0.976 0.682
K/Au 0.091 0.384 0.648
K/Au 0.604 0.615 0.357
K/Au 0.578 0.021 0.317
O 0.527 0.905 0.510
O 0.028 0.793 0.599
O 0.025 0.105 0.485
O 0.541 0.226 0.405
O 0.020 0.438 0.493
O 0.455 0.291 0.746
O 0.522 0.574 0.511
O 0.924 0.702 0.256
H 0.066 0.771 0.247
H 0.013 0.991 0.866
H 0.598 0.224 0.751
H 0.487 0.002 0.134
Pb 0.070 0.707 0.844
Pb 0.058 0.350 0.981
Pb 0.544 0.286 0.152
Pb 0.552 0.643 0.017
K/Au 0.034 0.534 0.184
K/Au 0.007 0.950 0.097
K/Au 0.517 0.038 0.901
K/Au 0.566 0.459 0.816
O 0.557 0.400 0.023
O 0.049 0.326 0.120
O 0.062 0.593 0.975
O 0.571 0.669 0.878
O 0.063 0.924 0.910
O 0.360 0.886 0.218
O 0.553 0.066 0.088
O 0.913 0.114 0.781
The framework's group is P21, but its mean structure, from which this lattice is taken, is too distorted to keep it. So sites which that group would make equivalent are fitted separately, and can come out unequal.

The last line of VASP's OSZICAR on the fine mesh, in eV for the primitive cell
F3-1, 40 atoms: 1 F= -.83896973E+03 E0= -.83896973E+03  d E =-.581757E-69
O2, 40 atoms: 1 F= -.83779083E+03 E0= -.83779083E+03  d E =-.169239E-94
O3, 40 atoms: 1 F= -.83779044E+03 E0= -.83779044E+03  d E =-.212248E-80
O4, 40 atoms: 1 F= -.83760454E+03 E0= -.83760454E+03  d E =-.557969E-90
O5, 40 atoms: 1 F= -.83760060E+03 E0= -.83760060E+03  d E =-.202242E-89
O6, 40 atoms: 1 F= -.83697346E+03 E0= -.83697346E+03  d E =-.523313E-12
O7, 40 atoms: 1 F= -.83687116E+03 E0= -.83687116E+03  d E =-.319890-124
O8, 40 atoms: 1 F= -.83686314E+03 E0= -.83686314E+03  d E =-.583757E-93
O9, 40 atoms: 1 F= -.83680224E+03 E0= -.83680224E+03  d E =-.868613E-15
O10, 40 atoms: 1 F= -.83674568E+03 E0= -.83674568E+03  d E =-.313570E-68
O11, 40 atoms: 1 F= -.83668272E+03 E0= -.83668272E+03  d E =-.126750E-76
O12, 40 atoms: 1 F= -.83668202E+03 E0= -.83668202E+03  d E =-.226365E-56
O13, 40 atoms: 1 F= -.83656894E+03 E0= -.83656894E+03  d E =-.204221E-67
O14, 40 atoms: 1 F= -.83613549E+03 E0= -.83613549E+03  d E =-.235376E-65
O15, 40 atoms: 1 F= -.83610168E+03 E0= -.83610168E+03  d E =-.726191E-62
O16, 40 atoms: 1 F= -.83609487E+03 E0= -.83609487E+03  d E =-.323196E-41

Orderings in DFT, in meV per atom from the lowest. Those without an earlier name are named O with their rank
| Ordering | Atoms | Space group | Volume (Å³/atom) | Gap in r²SCAN+rVV10 (eV) | DFT | Predicted with it left out |
| --- | --- | --- | --- | --- | --- | --- |
| F3-1 | 40 | P2_1 | 15.99 | 2.351 | 0.00 | 1.19 |
| O2 | 40 | P1 | 16.60 | 2.289 | 29.47 | 27.85 |
| O3 | 40 | P1 | 16.60 | 2.288 | 29.48 | 27.01 |
| O4 | 40 | P1 | 16.35 | 2.309 | 34.13 | 38.74 |
| O5 | 40 | P1 | 16.37 | 2.300 | 34.23 | 38.41 |
| O6 | 40 | P2_1 | 16.74 | 2.424 | 49.91 | 51.04 |
| O7 | 40 | P1 | 16.77 | 2.366 | 52.46 | 50.97 |
| O8 | 40 | P1 | 16.88 | 2.400 | 52.66 | 50.92 |
| O9 | 40 | P1 | 16.63 | 2.336 | 54.19 | 51.93 |
| O10 | 40 | P1 | 16.65 | 2.384 | 55.60 | 59.51 |
| O11 | 40 | P1 | 16.48 | 2.241 | 57.18 | 60.72 |
| O12 | 40 | P1 | 16.52 | 2.239 | 57.19 | 60.03 |
| O13 | 40 | P1 | 16.07 | 0.831 | 60.02 | 47.98 |
| O14 | 40 | P1 | 16.97 | 2.281 | 70.86 | 68.67 |
| O15 | 40 | P1 | 17.00 | 2.354 | 71.70 | 70.57 |
| O16 | 40 | P1 | 17.04 | 2.233 | 71.87 | 73.16 |

## The lowest new orderings as DFT relaxed them

O2: a 4.781, b 9.122, c 15.244, α 90.8, β 89.3, γ 92.7
H 0.202 0.157 0.771
H 0.121 0.488 0.501
H 0.447 0.816 0.224
H 0.675 0.496 0.501
Pb 0.025 0.275 0.386
Pb 0.048 0.866 0.449
Pb 0.520 0.725 0.609
Pb 0.551 0.127 0.539
Au 0.018 0.947 0.679
K 0.082 0.359 0.666
Au 0.594 0.624 0.368
Au 0.444 0.041 0.308
O 0.519 0.891 0.506
O 0.012 0.781 0.590
O 0.036 0.101 0.490
O 0.556 0.196 0.398
O 0.959 0.420 0.508
O 0.521 0.257 0.759
O 0.502 0.555 0.491
O 0.698 0.690 0.245
H 0.824 0.775 0.254
H 0.069 0.986 0.861
H 0.698 0.207 0.759
H 0.514 0.018 0.128
Pb 0.099 0.702 0.846
Pb 0.101 0.364 0.983
Pb 0.598 0.299 0.159
Pb 0.613 0.660 0.020
K 0.167 0.575 0.197
K 0.045 0.981 0.082
K 0.592 0.073 0.908
Au 0.575 0.455 0.819
O 0.565 0.421 0.029
O 0.058 0.318 0.121
O 0.091 0.612 0.987
O 0.605 0.658 0.874
O 0.091 0.924 0.912
O 0.311 0.892 0.216
O 0.560 0.088 0.082
O 0.011 0.110 0.771
Energy 29.47 meV per atom.

O3: a 4.788, b 9.117, c 15.232, α 90.9, β 90.8, γ 87.2
H 0.949 0.181 0.776
H 0.174 0.501 0.499
H 0.702 0.840 0.229
H 0.619 0.508 0.499
Pb 0.020 0.272 0.391
Pb 0.052 0.870 0.460
Pb 0.525 0.721 0.613
Pb 0.550 0.131 0.551
Au 0.946 0.955 0.692
Au 0.093 0.373 0.631
K 0.583 0.637 0.334
Au 0.518 0.050 0.321
O 0.536 0.896 0.510
O 0.057 0.801 0.601
O 0.019 0.106 0.494
O 0.511 0.216 0.410
O 0.001 0.442 0.508
O 0.197 0.307 0.755
O 0.458 0.577 0.492
O 0.022 0.739 0.241
H 0.198 0.789 0.241
H 0.013 0.978 0.872
H 0.323 0.222 0.745
H 0.570 0.010 0.139
Pb 0.098 0.697 0.841
Pb 0.114 0.335 0.980
Pb 0.599 0.294 0.154
Pb 0.602 0.632 0.017
Au 0.075 0.541 0.181
K 0.092 0.923 0.092
K 0.544 0.013 0.918
K 0.666 0.422 0.802
O 0.590 0.384 0.013
O 0.105 0.338 0.126
O 0.063 0.575 0.971
O 0.556 0.679 0.879
O 0.059 0.908 0.919
O 0.512 0.886 0.229
O 0.591 0.072 0.088
O 0.814 0.104 0.785
Energy 29.48 meV per atom.

O4: a 4.780, b 8.893, c 15.386, α 89.6, β 89.0, γ 89.3
H 0.210 0.188 0.764
H 0.211 0.459 0.495
H 0.288 0.816 0.156
H 0.705 0.483 0.533
Pb 0.060 0.241 0.375
Pb 0.072 0.826 0.467
Pb 0.567 0.733 0.633
Pb 0.564 0.120 0.535
Au 0.058 0.964 0.683
K 0.087 0.397 0.653
K 0.565 0.537 0.378
K 0.564 0.956 0.315
O 0.595 0.866 0.503
O 0.082 0.775 0.608
O 0.088 0.075 0.484
O 0.586 0.216 0.404
O 0.031 0.435 0.469
O 0.516 0.285 0.755
O 0.524 0.516 0.558
O 0.881 0.707 0.279
H 0.998 0.786 0.253
H 0.057 0.010 0.859
H 0.700 0.235 0.754
H 0.401 0.024 0.094
Pb 0.063 0.719 0.846
Pb 0.053 0.370 0.980
Pb 0.530 0.303 0.155
Pb 0.570 0.668 0.025
Au 0.984 0.534 0.200
Au 0.892 0.988 0.123
K 0.562 0.073 0.898
Au 0.553 0.479 0.820
O 0.563 0.416 0.026
O 0.061 0.352 0.126
O 0.049 0.617 0.982
O 0.563 0.682 0.879
O 0.063 0.941 0.909
O 0.225 0.906 0.187
O 0.551 0.084 0.068
O 0.024 0.142 0.764
Energy 34.13 meV per atom.

O5: a 4.767, b 8.914, c 15.410, α 89.4, β 90.9, γ 90.9
H 0.802 0.180 0.843
H 0.198 0.511 0.467
H 0.716 0.809 0.236
H 0.703 0.537 0.506
Pb 0.058 0.262 0.367
Pb 0.072 0.875 0.465
Pb 0.567 0.754 0.625
Pb 0.572 0.168 0.532
K 0.078 0.039 0.684
K 0.067 0.458 0.622
K 0.587 0.600 0.347
Au 0.551 0.031 0.317
O 0.550 0.921 0.516
O 0.050 0.778 0.596
O 0.069 0.128 0.496
O 0.564 0.219 0.391
O 0.016 0.477 0.443
O 0.390 0.291 0.721
O 0.522 0.563 0.531
O 0.020 0.712 0.245
H 0.205 0.762 0.246
H 0.911 0.972 0.905
H 0.507 0.213 0.747
H 0.561 0.988 0.141
Pb 0.037 0.694 0.845
Pb 0.070 0.329 0.976
Pb 0.564 0.278 0.154
Pb 0.557 0.626 0.020
Au 0.055 0.518 0.180
K 0.065 0.922 0.101
Au 0.404 0.009 0.876
Au 0.490 0.463 0.800
O 0.551 0.380 0.019
O 0.063 0.316 0.121
O 0.066 0.581 0.974
O 0.564 0.645 0.874
O 0.062 0.913 0.931
O 0.528 0.855 0.235
O 0.567 0.057 0.091
O 0.738 0.092 0.812
Energy 34.23 meV per atom.

O6: a 4.813, b 8.993, c 15.478, α 91.1, β 90.0, γ 90.0
H 0.988 0.180 0.766
H 0.124 0.501 0.498
H 0.488 0.816 0.233
H 0.624 0.494 0.502
Pb 0.003 0.273 0.388
Pb 0.052 0.864 0.456
Pb 0.503 0.723 0.612
Pb 0.552 0.131 0.544
Au 0.945 0.950 0.684
Au 0.114 0.368 0.630
Au 0.614 0.628 0.370
Au 0.445 0.046 0.316
O 0.516 0.891 0.510
O 0.028 0.789 0.595
O 0.016 0.104 0.490
O 0.528 0.207 0.405
O 0.972 0.433 0.514
O 0.254 0.306 0.747
O 0.472 0.562 0.486
O 0.753 0.690 0.253
H 0.875 0.774 0.265
H 0.078 0.988 0.856
H 0.376 0.222 0.735
H 0.579 0.009 0.143
Pb 0.168 0.702 0.851
Pb 0.163 0.350 0.979
Pb 0.668 0.295 0.149
Pb 0.663 0.648 0.021
K 0.215 0.573 0.195
K 0.126 0.962 0.078
K 0.626 0.036 0.921
K 0.715 0.424 0.804
O 0.630 0.396 0.013
O 0.129 0.309 0.114
O 0.130 0.602 0.987
O 0.629 0.688 0.885
O 0.137 0.932 0.906
O 0.341 0.890 0.225
O 0.637 0.065 0.093
O 0.841 0.106 0.775
Energy 49.91 meV per atom.

O7: a 4.746, b 9.232, c 15.355, α 88.1, β 86.0, γ 89.6
H 0.165 0.146 0.769
H 0.163 0.495 0.486
H 0.537 0.819 0.224
H 0.708 0.511 0.487
Pb 0.054 0.280 0.381
Pb 0.078 0.878 0.453
Pb 0.537 0.716 0.603
Pb 0.541 0.128 0.537
Au 0.015 0.937 0.684
K 0.016 0.317 0.652
Au 0.715 0.659 0.359
Au 0.502 0.039 0.311
O 0.558 0.897 0.508
O 0.042 0.782 0.593
O 0.058 0.109 0.492
O 0.584 0.194 0.394
O 0.006 0.428 0.498
O 0.436 0.250 0.751
O 0.545 0.578 0.475
O 0.903 0.736 0.241
H 0.086 0.785 0.248
H 0.034 0.991 0.873
H 0.591 0.182 0.747
H 0.482 0.020 0.131
Pb 0.084 0.721 0.855
Pb 0.057 0.355 0.990
Pb 0.505 0.297 0.161
Pb 0.540 0.652 0.030
Au 0.976 0.538 0.187
K 0.004 0.941 0.096
K 0.544 0.044 0.907
K 0.607 0.451 0.838
O 0.529 0.407 0.020
O 0.013 0.341 0.133
O 0.028 0.594 0.984
O 0.549 0.712 0.892
O 0.047 0.925 0.924
O 0.385 0.890 0.224
O 0.512 0.092 0.083
O 0.981 0.089 0.776
Energy 52.46 meV per atom.

O8: a 4.764, b 9.234, c 15.364, α 87.7, β 91.1, γ 89.3
H 0.013 0.177 0.775
H 0.216 0.491 0.513
H 0.780 0.859 0.238
H 0.665 0.502 0.511
Pb 0.076 0.286 0.399
Pb 0.077 0.873 0.463
Pb 0.568 0.716 0.617
Pb 0.592 0.120 0.549
Au 0.003 0.958 0.689
Au 0.210 0.341 0.642
K 0.571 0.683 0.346
Au 0.592 0.067 0.321
O 0.595 0.890 0.508
O 0.109 0.805 0.606
O 0.091 0.103 0.494
O 0.583 0.223 0.411
O 0.056 0.423 0.526
O 0.382 0.262 0.759
O 0.513 0.573 0.501
O 0.054 0.751 0.247
H 0.208 0.819 0.246
H 0.953 0.975 0.867
H 0.565 0.211 0.751
H 0.526 0.997 0.129
Pb 0.974 0.698 0.839
Pb 0.967 0.341 0.967
Pb 0.478 0.267 0.143
Pb 0.471 0.635 0.010
K 0.964 0.532 0.163
K 0.005 0.947 0.089
K 0.466 0.052 0.904
Au 0.453 0.458 0.813
O 0.510 0.397 0.014
O 0.012 0.276 0.104
O 0.998 0.585 0.979
O 0.488 0.653 0.867
O 0.976 0.903 0.915
O 0.595 0.914 0.231
O 0.498 0.061 0.076
O 0.865 0.105 0.775
Energy 52.66 meV per atom.

O9: a 4.777, b 8.974, c 15.557, α 86.9, β 88.1, γ 90.9
H 0.224 0.162 0.767
H 0.249 0.485 0.503
H 0.258 0.832 0.238
H 0.785 0.519 0.498
Pb 0.110 0.305 0.385
Pb 0.093 0.858 0.459
Pb 0.563 0.729 0.611
Pb 0.604 0.148 0.537
Au 0.045 0.956 0.680
K 0.097 0.387 0.672
Au 0.570 0.625 0.365
K 0.631 0.011 0.332
O 0.545 0.902 0.504
O 0.042 0.786 0.600
O 0.035 0.099 0.473
O 0.556 0.250 0.410
O 0.070 0.430 0.507
O 0.533 0.265 0.760
O 0.605 0.576 0.493
O 0.522 0.667 0.237
H 0.630 0.756 0.218
H 0.097 0.985 0.856
H 0.713 0.213 0.758
H 0.422 0.991 0.095
Pb 0.102 0.698 0.843
Pb 0.060 0.346 0.982
Pb 0.530 0.274 0.154
Pb 0.569 0.652 0.015
K 0.036 0.567 0.183
Au 0.903 0.974 0.150
K 0.611 0.051 0.905
Au 0.585 0.456 0.821
O 0.598 0.403 0.029
O 0.084 0.302 0.120
O 0.101 0.595 0.982
O 0.613 0.657 0.873
O 0.113 0.913 0.906
O 0.193 0.934 0.238
O 0.588 0.049 0.075
O 0.033 0.118 0.765
Energy 54.19 meV per atom.

O10: a 4.666, b 8.967, c 15.931, α 92.3, β 90.1, γ 90.0
H 0.887 0.152 0.826
H 0.271 0.478 0.482
H 0.386 0.844 0.173
H 0.772 0.519 0.516
Pb 0.126 0.236 0.375
Pb 0.138 0.844 0.468
Pb 0.628 0.759 0.624
Pb 0.637 0.153 0.532
K 0.161 0.046 0.683
K 0.111 0.463 0.632
K 0.608 0.533 0.366
K 0.660 0.949 0.316
O 0.629 0.898 0.507
O 0.125 0.776 0.596
O 0.129 0.099 0.493
O 0.624 0.219 0.404
O 0.091 0.449 0.454
O 0.420 0.312 0.729
O 0.592 0.547 0.544
O 0.925 0.684 0.271
H 0.055 0.759 0.250
H 0.013 0.006 0.964
H 0.553 0.238 0.750
H 0.510 0.992 0.035
Pb 0.000 0.729 0.864
Pb 0.991 0.354 0.969
Pb 0.502 0.268 0.137
Pb 0.492 0.643 0.031
Au 0.971 0.512 0.188
Au 0.956 0.973 0.129
Au 0.459 0.023 0.871
Au 0.467 0.484 0.813
O 0.493 0.395 0.019
O 0.997 0.330 0.110
O 0.992 0.602 0.982
O 0.495 0.666 0.891
O 0.170 0.937 0.950
O 0.255 0.902 0.209
O 0.668 0.060 0.049
O 0.756 0.094 0.790
Energy 55.60 meV per atom.

O11: a 4.723, b 9.154, c 15.265, α 88.7, β 89.2, γ 92.4
H 0.055 0.185 0.772
H 0.299 0.485 0.510
H 0.294 0.830 0.242
H 0.787 0.499 0.505
Pb 0.178 0.292 0.388
Pb 0.134 0.850 0.455
Pb 0.600 0.726 0.614
Pb 0.667 0.128 0.535
Au 0.021 0.965 0.683
Au 0.275 0.337 0.638
Au 0.642 0.629 0.366
K 0.684 0.004 0.311
O 0.611 0.886 0.499
O 0.109 0.802 0.602
O 0.109 0.089 0.468
O 0.627 0.234 0.407
O 0.131 0.419 0.524
O 0.430 0.263 0.756
O 0.628 0.562 0.494
O 0.645 0.705 0.241
H 0.816 0.772 0.237
H 0.992 0.988 0.857
H 0.613 0.212 0.748
H 0.398 0.013 0.150
Pb 0.044 0.706 0.837
Pb 0.035 0.359 0.979
Pb 0.541 0.296 0.156
Pb 0.548 0.648 0.014
K 0.127 0.569 0.205
K 0.980 0.953 0.075
K 0.518 0.081 0.912
Au 0.507 0.460 0.813
O 0.518 0.406 0.023
O 0.007 0.317 0.119
O 0.039 0.603 0.980
O 0.551 0.657 0.869
O 0.026 0.923 0.907
O 0.135 0.891 0.232
O 0.502 0.069 0.103
O 0.893 0.116 0.771
Energy 57.18 meV per atom.

O12: a 4.729, b 9.161, c 15.272, α 88.7, β 90.9, γ 87.6
H 0.794 0.165 0.758
H 0.278 0.499 0.496
H 0.555 0.813 0.228
H 0.790 0.511 0.490
Pb 0.096 0.271 0.386
Pb 0.165 0.869 0.464
Pb 0.677 0.704 0.612
Pb 0.632 0.147 0.544
K 0.182 0.992 0.689
Au 0.139 0.366 0.634
Au 0.773 0.660 0.361
Au 0.519 0.033 0.317
O 0.606 0.908 0.531
O 0.124 0.763 0.593
O 0.107 0.111 0.501
O 0.605 0.196 0.398
O 0.121 0.434 0.507
O 0.146 0.290 0.759
O 0.625 0.578 0.475
O 0.930 0.734 0.244
H 0.113 0.785 0.252
H 0.899 0.981 0.850
H 0.317 0.223 0.763
H 0.496 0.009 0.142
Pb 0.046 0.699 0.843
Pb 0.055 0.349 0.986
Pb 0.549 0.291 0.163
Pb 0.539 0.638 0.020
Au 0.010 0.537 0.187
K 0.021 0.916 0.088
K 0.482 0.040 0.925
K 0.628 0.426 0.795
O 0.543 0.394 0.021
O 0.057 0.341 0.132
O 0.022 0.590 0.977
O 0.510 0.678 0.880
O 0.005 0.926 0.896
O 0.393 0.882 0.229
O 0.531 0.074 0.092
O 0.635 0.104 0.767
Energy 57.19 meV per atom.

O13: a 4.674, b 8.789, c 15.718, α 87.4, β 85.1, γ 88.7
H 0.237 0.179 0.768
H 0.266 0.478 0.499
H 0.418 0.828 0.223
H 0.752 0.494 0.533
Pb 0.151 0.271 0.378
Pb 0.140 0.844 0.463
Pb 0.584 0.737 0.631
Pb 0.611 0.131 0.536
Au 0.073 0.970 0.682
K 0.093 0.383 0.651
K 0.649 0.566 0.382
K 0.724 0.002 0.305
O 0.620 0.878 0.502
O 0.094 0.789 0.603
O 0.111 0.092 0.484
O 0.627 0.242 0.408
O 0.091 0.462 0.471
O 0.534 0.285 0.748
O 0.561 0.521 0.560
O 0.825 0.724 0.239
H 0.010 0.781 0.235
H 0.998 0.039 0.859
H 0.704 0.224 0.763
H 0.393 0.996 0.129
Pb 0.014 0.729 0.842
Pb 0.996 0.351 0.970
Pb 0.438 0.284 0.147
Pb 0.469 0.647 0.018
Au 0.904 0.532 0.175
K 0.941 0.912 0.083
Au 0.473 0.989 0.932
Au 0.530 0.476 0.813
O 0.481 0.399 0.016
O 0.959 0.332 0.115
O 0.984 0.611 0.973
O 0.511 0.675 0.874
O 0.979 0.969 0.913
O 0.273 0.909 0.222
O 0.454 0.064 0.078
O 0.044 0.132 0.769
Energy 60.02 meV per atom.

O14: a 4.670, b 9.243, c 15.817, α 85.5, β 86.0, γ 88.2
H 0.205 0.201 0.781
H 0.236 0.446 0.497
H 0.322 0.825 0.180
H 0.782 0.471 0.506
Pb 0.079 0.264 0.386
Pb 0.091 0.836 0.458
Pb 0.571 0.692 0.607
Pb 0.547 0.120 0.532
K 0.017 0.972 0.664
K 0.101 0.407 0.670
Au 0.683 0.614 0.378
K 0.588 0.972 0.314
O 0.597 0.876 0.508
O 0.085 0.724 0.583
O 0.088 0.070 0.491
O 0.602 0.199 0.403
O 0.072 0.382 0.506
O 0.561 0.314 0.758
O 0.599 0.533 0.500
O 0.772 0.699 0.257
H 0.945 0.760 0.251
H 0.063 0.011 0.863
H 0.741 0.254 0.768
H 0.418 0.024 0.080
Pb 0.056 0.730 0.851
Pb 0.023 0.377 0.983
Pb 0.485 0.288 0.155
Pb 0.505 0.663 0.026
Au 0.903 0.524 0.191
Au 0.905 0.981 0.130
K 0.560 0.091 0.900
Au 0.562 0.489 0.825
O 0.518 0.419 0.032
O 1.000 0.347 0.128
O 0.020 0.615 0.981
O 0.544 0.678 0.884
O 0.065 0.937 0.912
O 0.189 0.889 0.209
O 0.585 0.085 0.067
O 0.029 0.148 0.781
Energy 70.86 meV per atom.

O15: a 4.649, b 9.207, c 15.949, α 87.2, β 94.4, γ 90.4
H 0.787 0.159 0.752
H 0.253 0.475 0.505
H 0.451 0.821 0.239
H 0.763 0.495 0.501
Pb 0.049 0.275 0.386
Pb 0.101 0.855 0.455
Pb 0.628 0.696 0.607
Pb 0.598 0.136 0.530
K 0.144 0.982 0.657
Au 0.091 0.361 0.638
Au 0.665 0.631 0.370
Au 0.427 0.039 0.312
O 0.575 0.896 0.522
O 0.096 0.742 0.579
O 0.074 0.097 0.488
O 0.557 0.196 0.391
O 0.086 0.411 0.513
O 0.067 0.318 0.763
O 0.585 0.553 0.487
O 0.746 0.701 0.253
H 0.890 0.778 0.259
H 0.958 0.990 0.889
H 0.174 0.230 0.780
H 0.636 0.031 0.164
Pb 0.095 0.710 0.849
Pb 0.136 0.356 0.989
Pb 0.681 0.311 0.159
Pb 0.644 0.657 0.017
K 0.216 0.584 0.199
K 0.151 0.991 0.077
Au 0.442 0.016 0.837
K 0.595 0.421 0.820
O 0.642 0.414 0.021
O 0.168 0.331 0.122
O 0.134 0.605 0.979
O 0.610 0.689 0.882
O 0.134 0.942 0.912
O 0.282 0.885 0.232
O 0.668 0.089 0.113
O 0.718 0.060 0.749
Energy 71.70 meV per atom.

O16: a 4.674, b 9.217, c 15.858, α 86.5, β 91.0, γ 89.2
H 0.829 0.172 0.821
H 0.340 0.506 0.496
H 0.580 0.807 0.211
H 0.792 0.532 0.494
Pb 0.134 0.291 0.394
Pb 0.157 0.864 0.468
Pb 0.654 0.715 0.609
Pb 0.646 0.144 0.541
K 0.127 0.016 0.686
Au 0.216 0.373 0.624
K 0.516 0.603 0.327
K 0.674 0.006 0.330
O 0.672 0.909 0.506
O 0.183 0.790 0.597
O 0.165 0.107 0.492
O 0.656 0.249 0.416
O 0.155 0.449 0.503
O 0.284 0.292 0.746
O 0.621 0.594 0.490
O 0.953 0.707 0.240
H 0.135 0.764 0.232
H 0.923 0.982 0.916
H 0.460 0.230 0.751
H 0.481 0.001 0.142
Pb 0.965 0.712 0.846
Pb 0.988 0.342 0.978
Pb 0.496 0.284 0.153
Pb 0.478 0.630 0.016
Au 0.983 0.527 0.176
K 0.006 0.922 0.094
Au 0.416 0.015 0.870
Au 0.393 0.469 0.810
O 0.482 0.392 0.022
O 0.993 0.334 0.120
O 0.974 0.587 0.970
O 0.470 0.648 0.871
O 0.086 0.918 0.931
O 0.408 0.864 0.219
O 0.513 0.074 0.095
O 0.713 0.103 0.792
Energy 71.87 meV per atom.

## Every temperature

Canonical Monte Carlo (mchammer), cooling 16 boxes of 12×6×4 cells with 2304 shared sites, for about 123 kept sweeps at each temperature. Energies are from the lowest ordering in DFT, and ± is the standard error over the boxes. Vibrations are left out. The random limit has 69.29 meV per atom (± 4.14 over refits, in its height over the lowest ordering's fitted energy), and an entropy of 0.1386 k per atom, from which the rest is integrated. Its error grows on cooling, and can take it below zero
| T (K) | Energy (meV/atom) | Heat capacity (k per shared site) | Entropy (k/atom) | Free energy (meV/atom) |
| --- | --- | --- | --- | --- |
| 40000 | 64.88 ± 0.04 | 0.006 ± 0.000 | 0.1380 | −410.76 |
| 16000 | 57.23 ± 0.04 | 0.049 ± 0.002 | 0.1341 | −127.67 |
| 9000 | 45.51 ± 0.06 | 0.183 ± 0.007 | 0.1223 | −49.34 |
| 6000 | 31.13 ± 0.06 | 0.392 ± 0.021 | 0.0991 | −20.12 |
| 5260 | 25.47 ± 0.04 | 0.468 ± 0.012 | 0.0874 | −14.15 |
| 5058 | 23.91 ± 0.04 | 0.489 ± 0.015 | 0.0839 | −12.65 |
| 4856 | 22.14 ± 0.05 | 0.530 ± 0.017 | 0.0798 | −11.23 |
| 4653 | 20.33 ± 0.03 | 0.519 ± 0.017 | 0.0753 | −9.87 |
| 4451 | 18.47 ± 0.04 | 0.514 ± 0.015 | 0.0706 | −8.60 |
| 4249 | 16.70 ± 0.03 | 0.511 ± 0.017 | 0.0659 | −7.41 |
| 4000 | 14.43 ± 0.03 | 0.541 ± 0.019 | 0.0595 | −6.07 |
| 3844 | 12.95 ± 0.03 | 0.484 ± 0.016 | 0.0551 | −5.30 |
| 3642 | 11.27 ± 0.03 | 0.511 ± 0.015 | 0.0499 | −4.38 |
| 3439 | 9.58 ± 0.03 | 0.441 ± 0.015 | 0.0443 | −3.56 |
| 3237 | 7.88 ± 0.03 | 0.449 ± 0.017 | 0.0384 | −2.84 |
| 3000 | 6.24 ± 0.03 | 0.375 ± 0.017 | 0.0323 | −2.11 |
| 2400 | 2.79 ± 0.04 | 0.229 ± 0.029 | 0.0173 | −0.79 |
| 2000 | 1.33 ± 0.05 | 0.106 ± 0.014 | 0.0095 | −0.31 |
| 1700 | 0.73 ± 0.04 | 0.059 ± 0.011 | 0.0058 | −0.11 |
| 1450 | 0.41 ± 0.03 | 0.049 ± 0.012 | 0.0033 | −0.01 |
| 1200 | 0.15 ± 0.02 | 0.010 ± 0.003 | 0.0011 | 0.04 |
| 1050 | 0.09 ± 0.02 | 0.005 ± 0.002 | 0.0005 | 0.05 |
| 900 | 0.06 ± 0.02 | 0.002 ± 0.002 | 0.0001 | 0.05 |
| 780 | 0.04 ± 0.01 | 0.002 ± 0.002 | −0.0002 | 0.05 |
| 680 | 0.03 ± 0.01 | 0.000 ± 0.000 | −0.0003 | 0.05 |
| 600 | 0.03 ± 0.01 | 0.005 ± 0.003 | −0.0005 | 0.05 |
| 520 | 0.02 ± 0.01 | 0.002 ± 0.002 | −0.0006 | 0.05 |
| 450 | 0.01 ± 0.01 | 0.000 ± 0.000 | −0.0007 | 0.04 |
| 390 | 0.01 ± 0.01 | 0.000 ± 0.000 | −0.0009 | 0.04 |
| 340 | 0.01 ± 0.01 | 0.000 ± 0.000 | −0.0009 | 0.03 |
| 300 | 0.01 ± 0.01 | 0.000 ± 0.000 | −0.0009 | 0.03 |
| 260 | 0.00 ± 0.00 | 0.006 ± 0.006 | −0.0012 | 0.03 |
| 225 | 0.00 ± 0.00 | 0.000 ± 0.000 | −0.0012 | 0.02 |
| 195 | 0.00 ± 0.00 | 0.000 ± 0.000 | −0.0012 | 0.02 |
| 170 | 0.00 ± 0.00 | 0.000 ± 0.000 | −0.0012 | 0.02 |
| 145 | 0.00 ± 0.00 | 0.000 ± 0.000 | −0.0012 | 0.01 |
| 125 | 0.00 ± 0.00 | 0.000 ± 0.000 | −0.0012 | 0.01 |
| 105 | 0.00 ± 0.00 | 0.000 ± 0.000 | −0.0012 | 0.01 |
| 90 | 0.00 ± 0.00 | 0.000 ± 0.000 | −0.0012 | 0.01 |
| 75 | 0.00 ± 0.00 | 0.000 ± 0.000 | −0.0012 | 0.01 |
| 62 | 0.00 ± 0.00 | 0.000 ± 0.000 | −0.0012 | 0.01 |
| 50 | 0.00 ± 0.00 | 0.000 ± 0.000 | −0.0012 | 0.01 |
| 40 | 0.00 ± 0.00 | 0.000 ± 0.000 | −0.0012 | 0.00 |

Order of K/Au in those boxes. α is the Warren–Cowley parameter of a shell, with its number of neighbours: negative where unlike neighbours are commoner than by chance. The strongest wave's share of the occupations' variance, and the correlation beyond a quarter of the box along each axis (a root mean square), are near 0 without long-range order. Both leave out the order that comes from each element's preference for kinds of site, which the next table has, so they are also 0 in a crystal that is fully ordered in that way
| T (K) | α at 3.46 Å (0.25) | α at 3.68 Å (1) | α at 3.97 Å (1.5) | α at 4.23 Å (0.5) | α at 4.51 Å (0.25) | Strongest wave | Far along a | Far along b | Far along c |
| --- | --- | --- | --- | --- | --- | --- | --- | --- | --- |
| 40000 | −0.039 | −0.025 | −0.011 | −0.038 | −0.020 | 0.015 | 0.02 | 0.02 | 0.02 |
| 16000 | −0.101 | −0.079 | −0.033 | −0.100 | −0.084 | 0.014 | 0.02 | 0.02 | 0.02 |
| 9000 | −0.207 | −0.180 | −0.069 | −0.217 | −0.202 | 0.013 | 0.02 | 0.02 | 0.02 |
| 6000 | −0.368 | −0.369 | −0.125 | −0.403 | −0.412 | 0.010 | 0.02 | 0.02 | 0.02 |
| 5260 | −0.439 | −0.459 | −0.151 | −0.483 | −0.498 | 0.009 | 0.01 | 0.01 | 0.01 |
| 5058 | −0.466 | −0.484 | −0.160 | −0.505 | −0.525 | 0.009 | 0.01 | 0.01 | 0.01 |
| 4856 | −0.487 | −0.517 | −0.168 | −0.534 | −0.555 | 0.008 | 0.01 | 0.01 | 0.01 |
| 4653 | −0.508 | −0.549 | −0.178 | −0.565 | −0.586 | 0.008 | 0.01 | 0.01 | 0.01 |
| 4451 | −0.538 | −0.584 | −0.189 | −0.594 | −0.620 | 0.007 | 0.01 | 0.01 | 0.01 |
| 4249 | −0.569 | −0.617 | −0.199 | −0.625 | −0.652 | 0.006 | 0.01 | 0.01 | 0.01 |
| 4000 | −0.608 | −0.663 | −0.213 | −0.665 | −0.694 | 0.006 | 0.01 | 0.01 | 0.01 |
| 3844 | −0.634 | −0.692 | −0.223 | −0.690 | −0.724 | 0.005 | 0.01 | 0.01 | 0.01 |
| 3642 | −0.666 | −0.728 | −0.234 | −0.723 | −0.754 | 0.005 | 0.01 | 0.01 | 0.01 |
| 3439 | −0.699 | −0.763 | −0.245 | −0.756 | −0.791 | 0.004 | 0.01 | 0.01 | 0.01 |
| 3237 | −0.737 | −0.801 | −0.258 | −0.790 | −0.827 | 0.004 | 0.01 | 0.01 | 0.01 |
| 3000 | −0.775 | −0.838 | −0.271 | −0.824 | −0.862 | 0.003 | 0.00 | 0.00 | 0.00 |
| 2400 | −0.877 | −0.923 | −0.303 | −0.906 | −0.941 | 0.001 | 0.00 | 0.00 | 0.00 |
| 2000 | −0.934 | −0.961 | −0.318 | −0.948 | −0.974 | 0.001 | 0.00 | 0.00 | 0.00 |
| 1700 | −0.960 | −0.978 | −0.324 | −0.968 | −0.988 | 0.000 | 0.00 | 0.00 | 0.00 |
| 1450 | −0.976 | −0.988 | −0.328 | −0.980 | −0.994 | 0.000 | 0.00 | 0.00 | 0.00 |
| 1200 | −0.990 | −0.995 | −0.331 | −0.992 | −0.998 | 0.000 | 0.00 | 0.00 | 0.00 |
| 1050 | −0.994 | −0.997 | −0.332 | −0.995 | −0.999 | 0.000 | 0.00 | 0.00 | 0.00 |
| 900 | −0.996 | −0.998 | −0.333 | −0.996 | −1.000 | 0.000 | 0.00 | 0.00 | 0.00 |
| 780 | −0.997 | −0.999 | −0.333 | −0.997 | −1.000 | 0.000 | 0.00 | 0.00 | 0.00 |
| 680 | −0.998 | −0.999 | −0.333 | −0.998 | −1.000 | 0.000 | 0.00 | 0.00 | 0.00 |
| 600 | −0.998 | −0.999 | −0.333 | −0.998 | −1.000 | 0.000 | 0.00 | 0.00 | 0.00 |
| 520 | −0.999 | −0.999 | −0.333 | −0.999 | −1.000 | 0.000 | 0.00 | 0.00 | 0.00 |
| 450 | −0.999 | −1.000 | −0.333 | −0.999 | −1.000 | 0.000 | 0.00 | 0.00 | 0.00 |
| 390 | −1.000 | −1.000 | −0.333 | −1.000 | −1.000 | 0.000 | 0.00 | 0.00 | 0.00 |
| 340 | −1.000 | −1.000 | −0.333 | −1.000 | −1.000 | 0.000 | 0.00 | 0.00 | 0.00 |
| 300 | −1.000 | −1.000 | −0.333 | −1.000 | −1.000 | 0.000 | 0.00 | 0.00 | 0.00 |
| 260 | −1.000 | −1.000 | −0.333 | −1.000 | −1.000 | 0.000 | 0.00 | 0.00 | 0.00 |
| 225 | −1.000 | −1.000 | −0.333 | −1.000 | −1.000 | 0.000 | 0.00 | 0.00 | 0.00 |
| 195 | −1.000 | −1.000 | −0.333 | −1.000 | −1.000 | 0.000 | 0.00 | 0.00 | 0.00 |
| 170 | −1.000 | −1.000 | −0.333 | −1.000 | −1.000 | 0.000 | 0.00 | 0.00 | 0.00 |
| 145 | −1.000 | −1.000 | −0.333 | −1.000 | −1.000 | 0.000 | 0.00 | 0.00 | 0.00 |
| 125 | −1.000 | −1.000 | −0.333 | −1.000 | −1.000 | 0.000 | 0.00 | 0.00 | 0.00 |
| 105 | −1.000 | −1.000 | −0.333 | −1.000 | −1.000 | 0.000 | 0.00 | 0.00 | 0.00 |
| 90 | −1.000 | −1.000 | −0.333 | −1.000 | −1.000 | 0.000 | 0.00 | 0.00 | 0.00 |
| 75 | −1.000 | −1.000 | −0.333 | −1.000 | −1.000 | 0.000 | 0.00 | 0.00 | 0.00 |
| 62 | −1.000 | −1.000 | −0.333 | −1.000 | −1.000 | 0.000 | 0.00 | 0.00 | 0.00 |
| 50 | −1.000 | −1.000 | −0.333 | −1.000 | −1.000 | 0.000 | 0.00 | 0.00 | 0.00 |
| 40 | −1.000 | −1.000 | −0.333 | −1.000 | −1.000 | 0.000 | 0.00 | 0.00 | 0.00 |

The three sizes side by side, as 4×4×2 / 12×4×2 / 12×6×4 cells, with about 2667 / 954 / 123 kept sweeps at each temperature. A larger box whose energy stays above a smaller one's may have fallen out of equilibrium, and its entropy is then too high
| T (K) | Energy (meV/atom) | Heat capacity (k per shared site) | Strongest wave of K/Au |
| --- | --- | --- | --- |
| 40000 | 64.68 / 64.81 / 64.88 | 0.01 / 0.01 / 0.01 | 0.10 / 0.04 / 0.02 |
| 16000 | 57.00 / 57.12 / 57.23 | 0.05 / 0.05 / 0.05 | 0.10 / 0.04 / 0.01 |
| 9000 | 45.32 / 45.43 / 45.51 | 0.18 / 0.18 / 0.18 | 0.09 / 0.04 / 0.01 |
| 6000 | 30.98 / 31.02 / 31.13 | 0.41 / 0.40 / 0.39 | 0.07 / 0.03 / 0.01 |
| 5260 | 25.31 / 25.37 / 25.47 | 0.48 / 0.48 / 0.47 | 0.06 / 0.02 / 0.01 |
| 5058 | 23.64 / 23.76 / 23.91 | 0.50 / 0.47 / 0.49 | 0.06 / 0.02 / 0.01 |
| 4856 | 21.96 / 22.05 / 22.14 | 0.51 / 0.52 / 0.53 | 0.05 / 0.02 / 0.01 |
| 4653 | 20.05 / 20.24 / 20.33 | 0.51 / 0.52 / 0.52 | 0.05 / 0.02 / 0.01 |
| 4451 | 18.30 / 18.50 / 18.47 | 0.52 / 0.53 / 0.51 | 0.05 / 0.02 / 0.01 |
| 4249 | 16.48 / 16.62 / 16.70 | 0.52 / 0.51 / 0.51 | 0.04 / 0.02 / 0.01 |
| 4000 | 14.13 / 14.32 / 14.43 | 0.52 / 0.53 / 0.54 | 0.04 / 0.01 / 0.01 |
| 3844 | 12.80 / 12.93 / 12.95 | 0.51 / 0.51 / 0.48 | 0.03 / 0.01 / 0.01 |
| 3642 | 10.99 / 11.18 / 11.27 | 0.47 / 0.50 / 0.51 | 0.03 / 0.01 / 0.00 |
| 3439 | 9.22 / 9.45 / 9.58 | 0.46 / 0.46 / 0.44 | 0.03 / 0.01 / 0.00 |
| 3237 | 7.67 / 7.90 / 7.88 | 0.43 / 0.43 / 0.45 | 0.02 / 0.01 / 0.00 |
| 3000 | 6.10 / 6.18 / 6.24 | 0.38 / 0.38 / 0.38 | 0.02 / 0.01 / 0.00 |
| 2400 | 2.51 / 2.73 / 2.79 | 0.24 / 0.24 / 0.23 | 0.01 / 0.00 / 0.00 |
| 2000 | 1.10 / 1.36 / 1.33 | 0.18 / 0.17 / 0.11 | 0.00 / 0.00 / 0.00 |
| 1700 | 0.41 / 0.55 / 0.73 | 0.11 / 0.11 / 0.06 | 0.00 / 0.00 / 0.00 |
| 1450 | 0.11 / 0.16 / 0.41 | 0.04 / 0.04 / 0.05 | 0.00 / 0.00 / 0.00 |
| 1200 | 0.00 / 0.06 / 0.15 | 0.00 / 0.02 / 0.01 | 0.00 / 0.00 / 0.00 |
| 1050 | 0.00 / 0.00 / 0.09 | 0.00 / 0.00 / 0.00 | 0.00 / 0.00 / 0.00 |
| 900 | 0.00 / 0.00 / 0.06 | 0.00 / 0.00 / 0.00 | 0.00 / 0.00 / 0.00 |
| 780 | 0.00 / 0.00 / 0.04 | 0.00 / 0.00 / 0.00 | 0.00 / 0.00 / 0.00 |
| 680 | 0.00 / 0.00 / 0.03 | 0.00 / 0.00 / 0.00 | 0.00 / 0.00 / 0.00 |
| 600 | 0.00 / 0.00 / 0.03 | 0.00 / 0.00 / 0.00 | 0.00 / 0.00 / 0.00 |
| 520 | 0.00 / 0.00 / 0.02 | 0.00 / 0.00 / 0.00 | 0.00 / 0.00 / 0.00 |
| 450 | 0.00 / 0.00 / 0.01 | 0.00 / 0.00 / 0.00 | 0.00 / 0.00 / 0.00 |
| 390 | 0.00 / 0.00 / 0.01 | 0.00 / 0.00 / 0.00 | 0.00 / 0.00 / 0.00 |
| 340 | 0.00 / 0.00 / 0.01 | 0.00 / 0.00 / 0.00 | 0.00 / 0.00 / 0.00 |
| 300 | 0.00 / 0.00 / 0.01 | 0.00 / 0.00 / 0.00 | 0.00 / 0.00 / 0.00 |
| 260 | 0.00 / 0.00 / 0.00 | 0.00 / 0.00 / 0.01 | 0.00 / 0.00 / 0.00 |
| 225 | 0.00 / 0.00 / 0.00 | 0.00 / 0.00 / 0.00 | 0.00 / 0.00 / 0.00 |
| 195 | 0.00 / 0.00 / 0.00 | 0.00 / 0.00 / 0.00 | 0.00 / 0.00 / 0.00 |
| 170 | 0.00 / 0.00 / 0.00 | 0.00 / 0.00 / 0.00 | 0.00 / 0.00 / 0.00 |
| 145 | 0.00 / 0.00 / 0.00 | 0.00 / 0.00 / 0.00 | 0.00 / 0.00 / 0.00 |
| 125 | 0.00 / 0.00 / 0.00 | 0.00 / 0.00 / 0.00 | 0.00 / 0.00 / 0.00 |
| 105 | 0.00 / 0.00 / 0.00 | 0.00 / 0.00 / 0.00 | 0.00 / 0.00 / 0.00 |
| 90 | 0.00 / 0.00 / 0.00 | 0.00 / 0.00 / 0.00 | 0.00 / 0.00 / 0.00 |
| 75 | 0.00 / 0.00 / 0.00 | 0.00 / 0.00 / 0.00 | 0.00 / 0.00 / 0.00 |
| 62 | 0.00 / 0.00 / 0.00 | 0.00 / 0.00 / 0.00 | 0.00 / 0.00 / 0.00 |
| 50 | 0.00 / 0.00 / 0.00 | 0.00 / 0.00 / 0.00 | 0.00 / 0.00 / 0.00 |
| 40 | 0.00 / 0.00 / 0.00 | 0.00 / 0.00 / 0.00 | 0.00 / 0.00 / 0.00 |
